# Powder patterns and thermal motion: NaZn2AsSe, polymorph F3-6

DFT here is VASP in r²SCAN+rVV10.

The nominal charges in NaZn2AsSe are Na +1, Zn +2, As -3 and Se -2.

Conventional cell of polymorph F3-6 at 300 K, from DFT's static cell and the learned potential's expansion by zero-point and thermal motion together
| Space group | a (Å) | b | c | α (°) | β | γ |
| --- | --- | --- | --- | --- | --- | --- |
| Cm | 7.109 | 4.104 | 29.523 | 90.0 | 94.6 | 90.0 |

Its highest X-ray peaks from 2θ = 3.1° to 70°, simulated for a wavelength of 1.5406 Å and lines 0.12° wide, each given by the reflection that adds the most at its top, and how far the learned potential's own cell would shift that
| h k l | d (Å) | 2θ (°) | Peak's height (highest = 100) | Shift in 2θ (°) |
| --- | --- | --- | --- | --- |
| 0 0 4 | 7.357 | 12.02 | 41 | −0.06 |
| 0 0 8 | 3.678 | 24.18 | 49 | −0.13 |
| 1 1 −1 | 3.543 | 25.11 | 47 | −0.08 |
| 1 1 −5 | 3.096 | 28.81 | 40 | −0.11 |
| 3 1 −1 | 2.052 | 44.09 | 100 | −0.15 |
| 3 1 −9 | 1.792 | 50.91 | 35 | −0.20 |

Mean square displacements in F3-6 at 300 K, in the learned potential (Å²)
| Na | Zn | As | Se |
| --- | --- | --- | --- |
| 0.0211 | 0.0155 | 0.0102 | 0.0111 |

Limits and warnings
Texture, absorption, anomalous scattering and diffuse scattering are left out.
For Se in F3-6 43% of the rms force isn't harmonic at 600 K, so that element's motion is rough from there.
No separate long-range electric term is added to the phonons, so the splitting of longitudinal from transverse optical modes is missing at Γ and rough near it.
